# A shear to the peak of the stress for F1-1: AcV9Sn2

Its self-consistent runs, the preliminary ones and those for corrections included. Energies and band edges depend on the cutoff and k-points, and different programs and functionals share no zero
| Program | Functional | Cutoff (eV) | Cell | Å³/atom | k-points | Energy (eV) | Pressure (GPa) | Largest force (eV/Å) |
| --- | --- | --- | --- | --- | --- | --- | --- | --- |
| Our DFT code | r2scan+rvv10 (spin) | 500 | Ac2V18Sn4 | 18.056 | 6 | −108723.34274 | −0.247 | 0.1240 |
| Our DFT code | r2scan+rvv10 (spin) | 500 | Ac2V18Sn4 | 18.022 | 19 | −108723.33252 | 0.007 | 0.0015 |
| Our DFT code | r2scan+rvv10 (spin) | 500 | Ac2V18Sn4 | 18.022 | 32 | −108723.33419 | 0.001 | 0.0077 |
| Our DFT code | r2scan+rvv10 (spin) | 500 | Ac2V18Sn4 | 18.022 | 59 | −108723.32070 | 0.011 | 0.0001 |
| Our DFT code | r2scan+rvv10 (spin) | 500 | Ac2V18Sn4 | 18.203 | 59 | −108723.29516 | −1.061 | 0.0007 |
| Our DFT code | r2scan+rvv10 (spin) | 500 | Ac2V18Sn4 | 18.203 | 59 | −108723.30348 | −1.063 | 0.0005 |
| Our DFT code | r2scan+rvv10 (spin) | 500 | Ac2V18Sn4 | 18.203 | 59 | −108723.29950 | −1.004 | 0.0003 |
| Our DFT code | r2scan+rvv10 (spin) | 500 | Ac2V18Sn4 | 18.024 | 59 | −108723.32134 | −0.000 | 0.0010 |
| Our DFT code | r2scan+rvv10 (spin) | 500 | Ac2V18Sn4 | 18.028 | 59 | −108723.12815 | 0.113 | 0.0017 |
| Our DFT code | r2scan+rvv10 (spin) | 500 | Ac2V18Sn4 | 18.051 | 59 | −108723.12793 | −0.007 | 0.0001 |
| Our DFT code | r2scan+rvv10 (spin) | 500 | Ac2V18Sn4 | 18.086 | 59 | −108722.56313 | 0.189 | 0.0004 |
| Our DFT code | r2scan+rvv10 (spin) | 500 | Ac2V18Sn4 | 18.122 | 59 | −108722.56360 | −0.002 | 0.0027 |
| Our DFT code | r2scan+rvv10 (spin) | 500 | Ac2V18Sn4 | 18.190 | 59 | −108721.79649 | 0.306 | 0.0134 |
| Our DFT code | r2scan+rvv10 (spin) | 500 | Ac2V18Sn4 | 18.244 | 59 | −108721.79712 | 0.009 | 0.0094 |
| Our DFT code | r2scan+rvv10 (spin) | 500 | Ac2V18Sn4 | 18.361 | 59 | −108721.15471 | 0.275 | 0.0030 |
| Our DFT code | r2scan+rvv10 (spin) | 500 | Ac2V18Sn4 | 18.421 | 59 | −108721.18189 | 0.143 | 0.0069 |
| Our DFT code | r2scan+rvv10 (spin) | 500 | Ac2V18Sn4 | 18.452 | 59 | −108721.18416 | 0.006 | 0.0054 |
| Our DFT code | r2scan+rvv10 (spin) | 500 | Ac2V18Sn4 | 18.184 | 59 | −108722.19375 | −0.042 | 0.0036 |
| Our DFT code | r2scan+rvv10 (spin) | 500 | Ac2V18Sn4 | 18.176 | 59 | −108722.19338 | 0.003 | 0.0062 |
| Our DFT code | r2scan+rvv10 (spin) | 500 | Ac2V18Sn4 | 18.303 | 59 | −108721.41944 | 0.197 | 0.0098 |
| Our DFT code | r2scan+rvv10 (spin) | 500 | Ac2V18Sn4 | 18.341 | 59 | −108721.42724 | 0.019 | 0.0064 |
| Our DFT code | r2scan+rvv10 (spin) | 500 | Ac2V18Sn4 | 18.346 | 59 | −108721.42871 | −0.005 | 0.0095 |
| Our DFT code | r2scan+rvv10 (spin) | 500 | Ac2V18Sn4 | 18.295 | 59 | −108721.60595 | 0.012 | 0.0075 |
